# A search for the first reaction for F1-1: La2GaCu10Si5Sb6

Its self-consistent runs, the preliminary ones and those for corrections included. Energies and band edges depend on the cutoff and k-points, and different programs and functionals share no zero
| Program | Functional | Cutoff (eV) | Cell | Å³/atom | k-points | Energy (eV) | Pressure (GPa) | Largest force (eV/Å) |
| --- | --- | --- | --- | --- | --- | --- | --- | --- |
| VASP | r2scan+rvv10 (spin) | 500 | Ga1Sb1 | 28.853 | 10 | −36.64452 |  | 0.0000 |
| VASP | r2scan+rvv10 | 600 | Ga1Sb1 | 28.502 | 10 | −36.65003 | −0.022 | 0.0000 |
| VASP | r2scan+rvv10 | 600 | Ga1Sb1 | 28.502 | 20 | −36.70578 | −0.043 | 0.0000 |
| VASP | r2scan+rvv10 (spin) | 500 | La2Cu2Sb4 | 25.006 | 9 | −187.70236 |  | 0.2887 |
| VASP | r2scan+rvv10 | 600 | La2Cu2Sb4 | 24.812 | 12 | −187.57081 | −0.118 | 0.0064 |
| VASP | r2scan+rvv10 (spin) | 500 | La2Cu2Sb4 | 24.812 | 24 | −187.56647 |  | 0.0960 |
| VASP | r2scan+rvv10 | 500 | La2Cu2Sb4 | 24.812 | 24 | −187.56648 |  | 0.0835 |
| VASP | r2scan+rvv10 | 600 | La2Cu2Sb4 | 24.812 | 40 | −187.56931 | −0.197 | 0.0630 |
| VASP | r2scan+rvv10 | 600 | La2Cu2Sb4 | 24.765 | 40 | −187.60349 | 0.086 | 0.0218 |
| VASP | r2scan+rvv10 (spin) | 500 | La2Cu18Si8 | 13.396 | 5 | −327.00302 |  | 0.0903 |
| VASP | r2scan+rvv10 | 600 | La2Cu18Si8 | 13.267 | 6 | −326.72423 | 0.148 | 0.0110 |
| VASP | r2scan+rvv10 (spin) | 500 | La2Cu18Si8 | 13.267 | 12 | −326.97646 |  | 0.0751 |
| VASP | r2scan+rvv10 | 500 | La2Cu18Si8 | 13.267 | 12 | −326.97647 |  | 0.0750 |
| VASP | r2scan+rvv10 | 600 | La2Cu18Si8 | 13.267 | 18 | −326.84284 | −0.480 | 0.0817 |
| VASP | r2scan+rvv10 (spin) | 500 | Mg4O8 | 9.434 | 8 | −85.56784 |  | 0.1088 |
| VASP | r2scan+rvv10 | 600 | Mg4O8 | 9.289 | 6 | −85.58660 | 0.085 | 0.0065 |
| VASP | r2scan+rvv10 | 600 | Mg4O8 | 9.289 | 22 | −85.58614 | 0.089 | 0.0067 |
| VASP | r2scan+rvv10 (spin) | 500 | Mg1O1 | 9.263 | 16 | −15.89598 |  | 0.0000 |
| VASP | r2scan+rvv10 | 600 | Mg1O1 | 9.173 | 16 | −15.89379 | 0.041 | 0.0000 |
| VASP | r2scan+rvv10 | 600 | Mg1O1 | 9.173 | 47 | −15.89402 | 0.042 | 0.0000 |
| VASP | r2scan+rvv10 (spin) | 500 | Mg12O12 | 9.341 | 7 | −189.66485 |  | 0.0317 |
| VASP | r2scan+rvv10 | 600 | Mg12O12 | 9.227 | 6 | −189.64492 | 0.024 | 0.0032 |
| VASP | r2scan+rvv10 | 600 | Mg12O12 | 9.227 | 14 | −189.64770 | 0.016 | 0.0028 |
| VASP | r2scan+rvv10 (spin) | 500 | Mg8O8 | 9.372 | 8 | −126.07959 |  | 0.0653 |
| VASP | r2scan+rvv10 | 600 | Mg8O8 | 9.251 | 8 | −126.07333 | 0.035 | 0.0068 |
| VASP | r2scan+rvv10 | 600 | Mg8O8 | 9.251 | 21 | −126.07379 | 0.041 | 0.0067 |
| VASP | r2scan+rvv10 (spin) | 500 | Mg31Cu1O32 | 9.290 | 4 | −509.60525 |  | 1.1258 |
| VASP | r2scan+rvv10 (spin) | 600 | Mg31Cu1O32 | 9.182 | 4 | −509.90814 | −0.011 | 0.0013 |
| VASP | r2scan+rvv10 | 500 | Mg31Cu1O32 | 9.182 | 6 | −509.60347 |  | 0.0643 |
| VASP | r2scan+rvv10 (spin) | 500 | Mg31Cu1O32 | 9.182 | 6 | −509.91507 |  | 0.0078 |
| VASP | r2scan+rvv10 (spin) | 500 | Mg31Cu1O32 | 9.181 | 6 | −509.90581 |  | 0.6510 |
| VASP | r2scan+rvv10 (spin) | 500 | Mg31Cu1O32 | 9.182 | 4 | −509.91398 |  | 0.0077 |
| VASP | r2scan+rvv10 (spin) | 500 | Mg31Cu1O32 | 9.180 | 6 | −509.91625 |  | 0.7587 |
| VASP | r2scan+rvv10 (spin) | 500 | Mg31Cu1O32 | 9.181 | 6 | −509.72147 |  | 0.0254 |
| VASP | r2scan+rvv10 (spin) | 500 | Mg31Cu1O32 | 9.180 | 6 | −509.72734 |  | 0.0255 |
| VASP | r2scan+rvv10 (spin) | 600 | Mg31Cu1O32 | 9.180 | 6 | −510.08206 | 0.048 | 0.0112 |
| VASP | r2scan+rvv10 (spin) | 500 | Mg31Cu1O32 | 9.180 | 6 | −510.09670 |  | 0.0182 |
| VASP | r2scan+rvv10 (spin) | 500 | Mg1Cu1Sb1 | 19.656 | 10 | −40.83776 |  | 0.0000 |
| VASP | r2scan+rvv10 | 600 | Mg1Cu1Sb1 | 19.469 | 10 | −40.83549 | 0.002 | 0.0000 |
| VASP | r2scan+rvv10 (spin) | 500 | Mg1Cu1Sb1 | 19.469 | 22 | −40.89740 |  | 0.0000 |
| VASP | r2scan+rvv10 | 500 | Mg1Cu1Sb1 | 19.469 | 22 | −40.89740 |  | 0.0000 |
| VASP | r2scan+rvv10 | 600 | Mg1Cu1Sb1 | 19.469 | 72 | −40.89364 | 0.102 | 0.0000 |
